# A search for the easiest hydrolysis for S721: Mg5V4SeS12

Its self-consistent runs, the preliminary ones and those for corrections included. Energies and band edges depend on the cutoff and k-points, and different programs and functionals share no zero
| Program | Functional | Cutoff (eV) | Cell | Å³/atom | k-points | Energy (eV) | Pressure (GPa) | Largest force (eV/Å) |
| --- | --- | --- | --- | --- | --- | --- | --- | --- |
| VASP | r2scan+rvv10 (spin) | 500 | Mg1S1 | 17.665 | 10 | −15.25140 |  | 0.0000 |
| VASP | r2scan+rvv10 | 600 | Mg1S1 | 17.398 | 10 | −15.25398 | −0.009 | 0.0000 |
| VASP | r2scan+rvv10 | 600 | Mg1S1 | 17.398 | 29 | −15.26303 | −0.018 | 0.0000 |
| VASP | r2scan+rvv10 (spin) | 500 | V8S12 | 16.235 | 8 | −244.95594 |  | 0.0484 |
| VASP | r2scan+rvv10 (spin) | 600 | V8S12 | 15.953 | 8 | −245.26231 | 0.018 | 0.0029 |
| VASP | r2scan+rvv10 (spin) | 600 | V8S12 | 15.953 | 21 | −245.27300 | 0.029 | 0.0083 |
| VASP | r2scan+rvv10 | 500 | V8S12 | 15.953 | 8 | −242.87875 |  | 0.4115 |
| VASP | r2scan+rvv10 (spin) | 500 | V8S12 | 15.953 | 8 | −245.10503 |  | 0.0026 |
| VASP | r2scan+rvv10 (spin) | 500 | V8S12 | 15.953 | 8 | −245.10504 |  | 0.0032 |
| VASP | r2scan+rvv10 (spin) | 500 | V8S12 | 15.953 | 8 | −245.01791 |  | 0.0921 |
| VASP | r2scan+rvv10 (spin) | 500 | V16S24 | 15.953 | 10 | −490.12786 |  | 0.1273 |
| VASP | r2scan+rvv10 (spin) | 500 | V8S12 | 15.953 | 8 | −245.09357 |  | 0.1016 |
| VASP | r2scan+rvv10 (spin) | 600 | V8S12 | 15.953 | 12 | −245.27118 | 0.024 | 0.0083 |
| VASP | r2scan+rvv10 (spin) | 500 | V2S4 | 19.661 | 14 | −69.10432 |  | 0.0063 |
| VASP | r2scan+rvv10 (spin) | 600 | V2S4 | 17.655 | 14 | −69.24110 | 0.012 | 0.0009 |
| VASP | r2scan+rvv10 (spin) | 600 | V2S4 | 17.678 | 16 | −69.24514 | −0.003 | 0.0011 |
| VASP | r2scan+rvv10 | 500 | V2S4 | 17.678 | 28 | −68.90871 |  | 0.2030 |
| VASP | r2scan+rvv10 (spin) | 500 | V2S4 | 17.678 | 28 | −69.20582 |  | 0.0103 |
| VASP | r2scan+rvv10 (spin) | 500 | V2S4 | 17.678 | 28 | −69.20843 |  | 0.0130 |
| VASP | r2scan+rvv10 (spin) | 500 | V4S8 | 17.678 | 36 | −138.02289 |  | 0.1055 |
| VASP | r2scan+rvv10 (spin) | 500 | V4S8 | 17.678 | 36 | −138.02284 |  | 0.1070 |
| VASP | r2scan+rvv10 (spin) | 600 | V2S4 | 17.678 | 28 | −69.24786 | 0.198 | 0.0195 |
| VASP | r2scan+rvv10 (spin) | 500 | V2S4 | 19.661 | 28 | −69.11017 |  | 0.0024 |
| VASP | r2scan+rvv10 (spin) | 500 | V2S4 | 19.661 | 28 | −69.11165 |  | 0.0033 |
| VASP | r2scan+rvv10 (spin) | 500 | V4S8 | 19.661 | 36 | −137.79562 |  | 0.1190 |
| VASP | r2scan+rvv10 (spin) | 500 | V3S4 | 15.619 | 18 | −87.43169 |  | 0.1229 |
| VASP | r2scan+rvv10 (spin) | 600 | V3S4 | 15.398 | 28 | −87.49429 | 0.214 | 0.0212 |
| VASP | r2scan+rvv10 | 500 | V3S4 | 15.398 | 72 | −86.66699 |  | 0.4261 |
| VASP | r2scan+rvv10 (spin) | 500 | V3S4 | 15.398 | 72 | −87.43701 |  | 0.0322 |
| VASP | r2scan+rvv10 (spin) | 500 | V3S4 | 15.398 | 72 | −87.43701 |  | 0.0338 |
| VASP | r2scan+rvv10 (spin) | 500 | V3S4 | 15.398 | 72 | −87.57552 |  | 1.1070 |
| VASP | r2scan+rvv10 (spin) | 500 | V6S8 | 15.398 | 76 | −174.94962 |  | 1.0559 |
| VASP | r2scan+rvv10 (spin) | 500 | V3S4 | 15.398 | 86 | −87.43517 |  | 0.0458 |
| VASP | r2scan+rvv10 (spin) | 500 | V6S8 | 15.398 | 39 | −175.02249 |  | 0.9467 |
| VASP | r2scan+rvv10 (spin) | 500 | V3S4 | 15.398 | 69 | −87.43664 |  | 0.0250 |
| VASP | r2scan+rvv10 (spin) | 500 | V6S8 | 15.398 | 39 | −175.12802 |  | 0.9930 |
| VASP | r2scan+rvv10 (spin) | 500 | V6S8 | 15.398 | 39 | −175.00931 |  | 0.9324 |
| VASP | r2scan+rvv10 (spin) | 500 | V3S4 | 15.398 | 72 | −87.43658 |  | 0.0267 |
| VASP | r2scan+rvv10 (spin) | 500 | V6S8 | 15.398 | 39 | −175.19978 |  | 1.0973 |
| VASP | r2scan+rvv10 (spin) | 600 | V6S8 | 16.237 | 17 | −175.80261 | −0.072 | 0.0395 |
| VASP | r2scan+rvv10 (spin) | 600 | V3S4 | 16.234 | 28 | −87.86030 | −0.009 | 0.0063 |
| VASP | r2scan+rvv10 (spin) | 600 | V6S8 | 16.237 | 64 | −175.79961 | 0.058 | 0.0530 |
| VASP | r2scan+rvv10 (spin) | 600 | V3S4 | 16.234 | 128 | −87.85829 | −0.006 | 0.0134 |
| VASP | r2scan+rvv10 (spin) | 500 | V3S4 | 16.237 | 72 | −87.49622 |  | 0.4004 |
| VASP | r2scan+rvv10 (spin) | 500 | V3S4 | 16.237 | 72 | −87.65027 |  | 0.2655 |
| VASP | r2scan+rvv10 (spin) | 500 | V6S8 | 16.237 | 61 | −175.90094 |  | 0.1601 |
| VASP | r2scan+rvv10 (spin) | 500 | V3S4 | 16.237 | 72 | −87.49634 |  | 0.4186 |
| VASP | r2scan+rvv10 (spin) | 500 | V6S8 | 16.237 | 39 | −175.70209 |  | 0.0534 |
| VASP | r2scan+rvv10 (spin) | 500 | V3S4 | 16.237 | 72 | −87.49721 |  | 0.4105 |
| VASP | r2scan+rvv10 (spin) | 500 | V6S8 | 16.237 | 61 | −175.67519 |  | 0.2670 |
| VASP | r2scan+rvv10 (spin) | 500 | V6S8 | 16.237 | 39 | −175.46252 |  | 0.2275 |
| VASP | r2scan+rvv10 (spin) | 500 | V3S4 | 16.237 | 69 | −87.49509 |  | 0.4041 |
| VASP | r2scan+rvv10 (spin) | 600 | V6S8 | 16.409 | 26 | −176.06629 | −0.015 | 0.0161 |
| VASP | r2scan+rvv10 (spin) | 600 | V6S8 | 16.409 | 61 | −176.06334 | 0.088 | 0.0103 |
| VASP | r2scan+rvv10 (spin) | 600 | V6S8 | 16.409 | 112 | −176.06371 | 0.086 | 0.0110 |
| VASP | r2scan+rvv10 (spin) | 500 | V4S16 | 23.352 | 6 | −200.86281 |  | 0.2053 |
| VASP | r2scan+rvv10 | 600 | V4S16 | 20.803 | 6 | −201.21303 | −0.026 | 0.0227 |
| VASP | r2scan+rvv10 | 600 | V4S16 | 20.775 | 6 | −201.21364 | 0.012 | 0.0090 |
| VASP | r2scan+rvv10 (spin) | 500 | V4S16 | 20.775 | 6 | −201.35312 |  | 0.9599 |
| VASP | r2scan+rvv10 | 500 | V4S16 | 20.775 | 6 | −201.11686 |  | 0.0263 |
| VASP | r2scan+rvv10 (spin) | 500 | V8S32 | 20.775 | 4 | −402.71038 |  | 0.9724 |
| VASP | r2scan+rvv10 (spin) | 600 | V4S16 | 21.011 | 6 | −201.71594 | −0.011 | 0.0120 |
| VASP | r2scan+rvv10 (spin) | 600 | V4S16 | 21.011 | 18 | −201.71818 | 0.079 | 0.0106 |
| VASP | r2scan+rvv10 (spin) | 500 | V4S16 | 21.011 | 22 | −200.87293 |  | 0.2021 |
| VASP | r2scan+rvv10 (spin) | 500 | V4S16 | 21.011 | 22 | −201.36380 |  | 0.8052 |
| VASP | r2scan+rvv10 (spin) | 500 | V4S16 | 21.011 | 22 | −201.62460 |  | 0.0141 |
| VASP | r2scan+rvv10 (spin) | 500 | V4S16 | 21.011 | 22 | −201.24564 |  | 1.0403 |
| VASP | r2scan+rvv10 (spin) | 500 | V8S32 | 21.011 | 17 | −403.25395 |  | 0.0168 |
| VASP | r2scan+rvv10 (spin) | 500 | V4S16 | 21.011 | 27 | −200.67336 |  | 0.1289 |
| VASP | r2scan+rvv10 (spin) | 600 | V4S16 | 21.014 | 6 | −201.50412 | −0.007 | 0.0091 |
| VASP | r2scan+rvv10 (spin) | 600 | V4S16 | 21.014 | 18 | −201.50610 | 0.070 | 0.0080 |
| VASP | r2scan+rvv10 | 600 | O1H2 | 650.000 | 1 | −15.06425 | −0.002 | 0.0013 |
| VASP | r2scan+rvv10 | 600 | O1H2 | 650.000 | 1 | −15.06426 | −0.002 | 0.0012 |
| VASP | r2scan+rvv10 | 600 | S1H2 | 650.000 | 1 | −14.82476 | −0.001 | 0.0001 |
| VASP | r2scan+rvv10 (spin) | 500 | Mg1O1 | 9.263 | 16 | −15.89598 |  | 0.0000 |
| VASP | r2scan+rvv10 | 600 | Mg1O1 | 9.173 | 16 | −15.89379 | 0.041 | 0.0000 |
| VASP | r2scan+rvv10 | 600 | Mg1O1 | 9.173 | 47 | −15.89402 | 0.042 | 0.0000 |
| VASP | r2scan+rvv10 (spin) | 500 | Mg1V4S8 | 18.530 | 4 | −145.74854 |  | 0.2907 |
| VASP | r2scan+rvv10 (spin) | 600 | Mg1V4S8 | 18.248 | 4 | −145.83936 | −0.007 | 0.0040 |
| VASP | r2scan+rvv10 (spin) | 600 | Mg1V4S8 | 18.248 | 11 | −145.85486 | −0.018 | 0.0023 |
| VASP | r2scan+rvv10 | 500 | Mg1V4S8 | 18.248 | 8 | −144.05507 |  | 1.1835 |
| VASP | r2scan+rvv10 (spin) | 500 | Mg1V4S8 | 18.248 | 8 | −145.78458 |  | 0.0193 |
| VASP | r2scan+rvv10 (spin) | 500 | Mg1V4S8 | 18.248 | 13 | −144.79083 |  | 0.3038 |
| VASP | r2scan+rvv10 (spin) | 500 | Mg2V8S16 | 18.248 | 10 | −291.43824 |  | 0.0719 |
| VASP | r2scan+rvv10 (spin) | 600 | Mg1V4S8 | 18.248 | 10 | −145.85496 | −0.007 | 0.0034 |
| VASP | r2scan+rvv10 (spin) | 500 | V1S2 | 19.095 | 14 | −34.57636 |  | 0.0093 |
| VASP | r2scan+rvv10 (spin) | 600 | V1S2 | 17.674 | 14 | −34.62289 | 0.012 | 0.0054 |
| VASP | r2scan+rvv10 (spin) | 600 | V1S2 | 17.681 | 14 | −34.62279 | −0.011 | 0.0034 |
| VASP | r2scan+rvv10 (spin) | 600 | V1S2 | 17.681 | 50 | −34.62522 | −0.010 | 0.0018 |
| VASP | r2scan+rvv10 | 500 | V1S2 | 17.681 | 58 | −34.45777 |  | 0.2246 |
| VASP | r2scan+rvv10 (spin) | 500 | V1S2 | 17.681 | 58 | −34.60555 |  | 0.0031 |
| VASP | r2scan+rvv10 (spin) | 500 | V2S4 | 17.681 | 78 | −69.01807 |  | 0.1244 |
| VASP | r2scan+rvv10 (spin) | 500 | V2S4 | 17.681 | 30 | −69.21263 |  | 0.0027 |
| VASP | r2scan+rvv10 (spin) | 500 | V1S2 | 17.681 | 60 | −34.60546 |  | 0.0005 |
| VASP | r2scan+rvv10 (spin) | 500 | V2S4 | 17.681 | 73 | −69.01648 |  | 0.1252 |
| VASP | r2scan+rvv10 (spin) | 500 | V4S8 | 17.681 | 24 | −138.42450 |  | 0.0048 |
| VASP | r2scan+rvv10 (spin) | 500 | V1S2 | 17.681 | 88 | −34.60553 |  | 0.0010 |
| VASP | r2scan+rvv10 (spin) | 600 | V1S2 | 17.681 | 264 | −34.62514 | −0.020 | 0.0015 |
| VASP | r2scan+rvv10 (spin) | 500 | V1S2 | 19.095 | 50 | −34.57744 |  | 0.0094 |
| VASP | r2scan+rvv10 (spin) | 500 | V2S4 | 19.095 | 66 | −68.94290 |  | 0.1219 |
